# More states and competing phases in DFT: Rb3Cu2SeBr3

DFT here is VASP in r²SCAN+rVV10.

S2, as DFT relaxed it:
P21; a 4.787, b 6.863, c 36.362, α 90.0, β 90.8, γ 90.0
Rb 2a 0.689 0.916 0.129
Rb 2a 0.279 0.423 0.736
Rb 2a 0.249 0.425 0.467
Rb 2a 0.238 0.424 0.332
Rb 2a 0.262 0.425 0.601
Rb 2a 0.233 0.421 0.198
Cu 2a 0.760 0.431 0.065
Cu 2a 0.707 0.630 0.009
Cu 2a 0.253 0.438 0.034
Cu 2a 0.798 0.259 0.005
Se 2a 0.970 0.221 0.945
Se 2a 0.512 0.650 0.950
Br 2a 0.266 0.919 0.867
Br 2a 0.743 0.425 0.399
Br 2a 0.735 0.422 0.265
Br 2a 0.755 0.425 0.534
Br 2a 0.793 0.421 0.804
Br 2a 0.230 0.924 0.331
Rb has 6 Se/Br at 3.33–3.46 Å; Cu has 2 or 3 Se/Br at 2.32–2.47 Å; Cu–Cu contacts of 2.48–2.51 Å.

The relaxation of S2 on the coarser k-mesh, printed by the script:
step   energy/eV  volume/Å³  force/(eV/Å)  pressure/GPa  cycles
   1  -536.41097   1188.009        0.2759         -0.05      38
   2  -536.39499   1211.928        0.2553        -0.321      16
   3   -536.5027    1186.67        0.1007         0.062      19
   4  -536.51611   1200.405        0.0986        -0.049      17
   5  -536.52014   1199.815        0.0677         0.014      21
   6  -536.52057   1200.182        0.0293         -0.15      25
   7  -536.52162   1192.179        0.0849         0.007      18
   8  -536.52435   1194.614        0.0351         0.023      19

VASP's OSZICAR for S2, on the final 5×4×1 k-mesh:
       N       E                     dE             d eps       ncg     rms          rms(c)
DAV:   1    -0.536643044171E+03   -0.53664E+03   -0.76219E-05  5144   0.251E-02    0.185E-01
DAV:   2    -0.536643042654E+03    0.15170E-05   -0.38794E-06  3456   0.262E-02    0.180E-01
DAV:   3    -0.536643042731E+03   -0.76394E-07   -0.89826E-06  3448   0.632E-02    0.973E-02
DAV:   4    -0.536643040725E+03    0.20052E-05   -0.89136E-06  3296   0.263E-02    0.212E-02
DAV:   5    -0.536643038939E+03    0.17862E-05   -0.21503E-06  3096   0.199E-02
   1 F= -.53664304E+03 E0= -.53664304E+03  d E =-.429931E-20

S10, as DFT relaxed it:
Cc; a 6.806, b 71.752, c 4.808, α 90.0, β 90.1, γ 90.0
Rb 4a 0.009 0.699 0.552
Rb 4a 0.010 0.835 0.553
Rb 4a 0.511 0.597 0.054
Rb 4a 0.009 0.767 0.552
Rb 4a 0.511 0.937 0.053
Rb 4a 0.010 0.631 0.553
Cu 4a 0.675 0.504 0.913
Cu 4a 0.846 0.996 0.697
Cu 4a 0.010 0.972 0.055
Cu 4a 0.010 0.508 0.555
Se 4a 0.236 0.525 0.853
Se 4a 0.785 0.525 0.256
Br 4a 0.010 0.869 0.053
Br 4a 0.009 0.801 0.052
Br 4a 0.511 0.564 0.554
Br 4a 0.009 0.733 0.052
Br 4a 0.510 0.835 0.552
Br 4a 0.011 0.597 0.053
Rb has 6 Se/Br at 3.37–3.43 Å; Cu has 2 or 3 Se/Br at 2.35–2.59 Å; Cu–Cu contacts of 2.49 Å.

The relaxation of S10 on the coarser k-mesh, printed by the script:
step   energy/eV  volume/Å³  force/(eV/Å)  pressure/GPa  cycles
   1   -536.2462   1163.988        0.2612         0.074      16
   2  -536.23438    1187.41        0.2743        -0.275      16
   3      -536.3   1176.106          0.09        -0.076      21
   4  -536.30389    1173.65        0.0398         0.016      25
   5  -536.30546   1174.081        0.0158        -0.022      22

VASP's OSZICAR for S10, on the final 5×4×1 k-mesh:
       N       E                     dE             d eps       ncg     rms          rms(c)
DAV:   1     0.257499898785E+04    0.25750E+04   -0.13616E+05  4268   0.157E+03
DAV:   2    -0.181757599897E+03   -0.27568E+04   -0.26313E+04  6672   0.395E+02
DAV:   3    -0.605252837037E+03   -0.42350E+03   -0.40529E+03  5864   0.171E+02
DAV:   4    -0.657975544690E+03   -0.52723E+02   -0.51083E+02  7544   0.638E+01
DAV:   5    -0.661835339561E+03   -0.38598E+01   -0.37995E+01  5880   0.164E+01
DAV:   6    -0.663020150460E+03   -0.11848E+01   -0.11815E+01  8480   0.505E+00    0.279E+02
DAV:   7    -0.538228291454E+03    0.12479E+03   -0.23214E+02  6576   0.553E+01    0.524E+01
DAV:   8    -0.540496307681E+03   -0.22680E+01   -0.29460E+01  5944   0.165E+01    0.587E+01
DAV:   9    -0.542669045191E+03   -0.21727E+01   -0.25982E+00  6424   0.944E+00    0.765E+01
DAV:  10    -0.538088129739E+03    0.45809E+01   -0.47822E+00  5600   0.170E+01    0.427E+01
DAV:  11    -0.537100533108E+03    0.98760E+00   -0.37999E+00  7520   0.828E+00    0.210E+01
DAV:  12    -0.536942534467E+03    0.15800E+00   -0.55148E-01  6128   0.267E+00    0.165E+01
DAV:  13    -0.536414898282E+03    0.52764E+00   -0.10663E+00  5400   0.236E+00    0.925E+00
DAV:  14    -0.536407710324E+03    0.71880E-02   -0.13644E+00  6336   0.357E+00    0.930E+00
DAV:  15    -0.536460943249E+03   -0.53233E-01   -0.18880E-01  7736   0.194E+00    0.141E+01
DAV:  16    -0.536509481441E+03   -0.48538E-01   -0.48308E-02  6184   0.967E-01    0.159E+01
DAV:  17    -0.536415322815E+03    0.94159E-01   -0.48511E-01  5128   0.292E+00    0.771E+00
DAV:  18    -0.536448087302E+03   -0.32764E-01   -0.15320E-01  6784   0.139E+00    0.461E+00
DAV:  19    -0.536423324258E+03    0.24763E-01   -0.49825E-02  5896   0.163E+00    0.372E+00
DAV:  20    -0.536419742223E+03    0.35820E-02   -0.32485E-02  7336   0.823E-01    0.260E+00
DAV:  21    -0.536418560236E+03    0.11820E-02   -0.37109E-03  6376   0.295E-01    0.243E+00
DAV:  22    -0.536412308223E+03    0.62520E-02   -0.10804E-02  6512   0.707E-01    0.169E+00
DAV:  23    -0.536412059871E+03    0.24835E-03   -0.42270E-03  6616   0.227E-01    0.129E+00
DAV:  24    -0.536411691050E+03    0.36882E-03   -0.13828E-03  6232   0.155E-01    0.853E-01
DAV:  25    -0.536409343172E+03    0.23479E-02   -0.13032E-03  5736   0.271E-01    0.727E-01
DAV:  26    -0.536407122487E+03    0.22207E-02   -0.20579E-03  6456   0.429E-01    0.603E-01
DAV:  27    -0.536406763031E+03    0.35946E-03   -0.20258E-03  6494   0.156E-01    0.572E-01
DAV:  28    -0.536406373853E+03    0.38918E-03   -0.32056E-04  6840   0.103E-01    0.570E-01
DAV:  29    -0.536406019083E+03    0.35477E-03   -0.13022E-04  6208   0.111E-01    0.556E-01
DAV:  30    -0.536405120229E+03    0.89885E-03   -0.48032E-04  6912   0.405E-01    0.349E-01
DAV:  31    -0.536405028341E+03    0.91888E-04   -0.14547E-03  6840   0.168E-01    0.144E-01
DAV:  32    -0.536405048800E+03   -0.20459E-04   -0.47568E-04  5224   0.516E-02    0.159E-01
DAV:  33    -0.536405049819E+03   -0.10187E-05   -0.33933E-05  4152   0.201E-02
   1 F= -.53640505E+03 E0= -.53640505E+03  d E =-.280661E-14

S11, as DFT relaxed it:
P1; a 4.942, b 6.857, c 34.999, α 84.4, β 90.0, γ 90.0
Rb 0.998 0.066 0.122
Rb 0.503 0.263 0.738
Rb 0.509 0.400 0.464
Rb 0.509 0.468 0.327
Rb 0.507 0.332 0.601
Rb 0.510 0.536 0.190
Rb 0.009 0.729 0.806
Rb 0.009 0.866 0.532
Rb 0.008 0.934 0.395
Rb 0.495 0.190 0.874
Rb 0.008 0.798 0.669
Rb 0.005 0.002 0.258
Cu 0.541 0.534 0.011
Cu 0.559 0.155 0.010
Cu 0.059 0.167 0.986
Cu 0.453 0.673 0.943
Cu 0.953 0.618 0.054
Cu 0.283 0.847 0.003
Cu 0.040 0.547 0.985
Cu 0.783 0.851 0.993
Se 0.086 0.906 0.942
Se 0.586 0.851 0.054
Se 0.700 0.368 0.954
Se 0.199 0.324 0.042
Br 0.511 0.698 0.871
Br 0.009 0.434 0.395
Br 0.009 0.501 0.259
Br 0.009 0.366 0.532
Br 0.012 0.571 0.125
Br 0.508 0.763 0.737
Br 0.999 0.229 0.807
Br 0.509 0.900 0.464
Br 0.507 0.968 0.326
Br 0.509 0.832 0.601
Br 0.502 0.036 0.189
Br 0.006 0.297 0.669
Rb has 6 Se/Br at 3.33–3.55 Å; Cu has 2 or 3 Se/Br at 2.34–2.77 Å; Cu–Cu contacts of 2.48–2.49 Å.

The relaxation of S11 on the coarser k-mesh, printed by the script:
step   energy/eV  volume/Å³  force/(eV/Å)  pressure/GPa  cycles
   1  -536.32485   1174.765        0.2823         0.204      37
   2  -536.34306   1198.407        0.2844        -0.302      16
   3  -536.41041   1186.811        0.1301        -0.096      16
   4  -536.40619   1178.376        0.1921          0.17      20
   5  -536.42683   1180.378        0.0341         0.055      23

VASP's OSZICAR for S11, on the final 5×4×1 k-mesh:
       N       E                     dE             d eps       ncg     rms          rms(c)
DAV:   1     0.257759665143E+04    0.25776E+04   -0.13626E+05  4268   0.157E+03
DAV:   2    -0.175517582855E+03   -0.27531E+04   -0.26257E+04  6640   0.395E+02
DAV:   3    -0.600711242101E+03   -0.42519E+03   -0.40682E+03  5768   0.172E+02
DAV:   4    -0.653649869898E+03   -0.52939E+02   -0.51491E+02  7664   0.645E+01
DAV:   5    -0.657469807459E+03   -0.38199E+01   -0.37677E+01  5808   0.163E+01
DAV:   6    -0.658813332376E+03   -0.13435E+01   -0.13397E+01  8512   0.506E+00    0.275E+02
DAV:   7    -0.538471772517E+03    0.12034E+03   -0.18198E+02  6344   0.526E+01    0.455E+01
DAV:   8    -0.540109308860E+03   -0.16375E+01   -0.24027E+01  5720   0.158E+01    0.533E+01
DAV:   9    -0.541425941814E+03   -0.13166E+01   -0.25122E+00  7208   0.754E+00    0.689E+01
DAV:  10    -0.539115436396E+03    0.23105E+01   -0.14189E+00  5656   0.913E+00    0.558E+01
DAV:  11    -0.537140918421E+03    0.19745E+01   -0.31077E+00  6440   0.101E+01    0.284E+01
DAV:  12    -0.536800639894E+03    0.34028E+00   -0.14230E+00  6824   0.368E+00    0.220E+01
DAV:  13    -0.536579160670E+03    0.22148E+00   -0.30476E-01  5896   0.178E+00    0.138E+01
DAV:  14    -0.536408075000E+03    0.17109E+00   -0.12722E+00  5696   0.336E+00    0.849E+00
DAV:  15    -0.536639986823E+03   -0.23191E+00   -0.80057E-01  7328   0.285E+00    0.105E+01
DAV:  16    -0.536624753936E+03    0.15233E-01   -0.81155E-02  6128   0.103E+00    0.119E+01
DAV:  17    -0.536614554171E+03    0.10200E-01   -0.11285E-01  5368   0.144E+00    0.102E+01
DAV:  18    -0.536521022139E+03    0.93532E-01   -0.29255E-01  6176   0.322E+00    0.676E+00
DAV:  19    -0.536510775898E+03    0.10246E-01   -0.10253E-01  7496   0.195E+00    0.564E+00
DAV:  20    -0.536511922884E+03   -0.11470E-02   -0.17930E-02  6056   0.508E-01    0.523E+00
DAV:  21    -0.536508916694E+03    0.30062E-02   -0.42326E-03  5304   0.588E-01    0.511E+00
DAV:  22    -0.536506948449E+03    0.19682E-02   -0.38774E-03  6240   0.376E-01    0.428E+00
DAV:  23    -0.536505611660E+03    0.13368E-02   -0.25363E-03  6160   0.503E-01    0.319E+00
DAV:  24    -0.536505067435E+03    0.54422E-03   -0.30879E-03  7352   0.379E-01    0.230E+00
DAV:  25    -0.536504632101E+03    0.43533E-03   -0.14496E-03  6056   0.196E-01    0.199E+00
DAV:  26    -0.536503672354E+03    0.95975E-03   -0.54096E-04  7016   0.256E-01    0.116E+00
DAV:  27    -0.536502921995E+03    0.75036E-03   -0.59067E-04  6712   0.266E-01    0.554E-01
DAV:  28    -0.536502543978E+03    0.37802E-03   -0.61473E-04  7048   0.161E-01    0.394E-01
DAV:  29    -0.536502391859E+03    0.15212E-03   -0.38460E-04  6616   0.831E-02    0.408E-01
DAV:  30    -0.536502233126E+03    0.15873E-03   -0.36860E-05  4472   0.870E-02    0.348E-01
DAV:  31    -0.536501705130E+03    0.52800E-03   -0.32643E-04  6672   0.284E-01    0.334E-01
DAV:  32    -0.536501743688E+03   -0.38558E-04   -0.45655E-04  5376   0.459E-02    0.429E-01
DAV:  33    -0.536501738371E+03    0.53173E-05   -0.26045E-05  4160   0.187E-02
   1 F= -.53650174E+03 E0= -.53650174E+03  d E =-.823096E-13

S12, as DFT relaxed it:
P1; a 4.613, b 6.821, c 36.854, α 91.6, β 90.3, γ 92.1
Rb 0.367 0.145 0.469
Rb 0.369 0.183 0.742
Rb 0.796 0.611 0.265
Rb 0.366 0.165 0.606
Rb 0.373 0.202 0.878
Rb 0.875 0.717 0.946
Rb 0.831 0.634 0.401
Rb 0.860 0.674 0.674
Rb 0.379 0.123 0.332
Rb 0.849 0.655 0.538
Rb 0.429 0.098 0.194
Rb 0.868 0.692 0.811
Cu 0.675 0.674 0.108
Cu 0.907 0.383 0.077
Cu 0.679 0.650 0.040
Cu 0.851 0.206 0.014
Cu 0.182 0.619 0.132
Cu 0.752 0.996 0.070
Cu 0.203 0.774 0.071
Cu 0.383 0.243 0.053
Se 0.479 0.353 0.114
Se 0.472 0.951 0.017
Se 0.988 0.936 0.124
Se 0.135 0.505 0.022
Br 0.871 0.192 0.811
Br 0.867 0.174 0.674
Br 0.267 0.599 0.199
Br 0.316 0.623 0.333
Br 0.866 0.155 0.537
Br 0.875 0.210 0.945
Br 0.364 0.683 0.743
Br 0.355 0.665 0.606
Br 0.897 0.112 0.263
Br 0.872 0.134 0.401
Br 0.341 0.645 0.470
Br 0.371 0.702 0.879
Rb has 6 or 7 Se/Br at 3.29–3.82 Å; Cu has 2 or 3 Se/Br at 2.32–2.74 Å; Cu–Cu contacts of 2.47–2.49 Å.

The relaxation of S12 on the coarser k-mesh, printed by the script:
step   energy/eV  volume/Å³  force/(eV/Å)  pressure/GPa  cycles
   1  -536.11342     1150.4        0.2724         0.096      44
   2  -536.10691   1173.554        0.2702        -0.315      16
   3  -536.18789   1157.521         0.066         0.069      24
   4  -536.19172   1160.445        0.0301        -0.032      23
   5  -536.19344   1158.398        0.0345        -0.124      36
   6  -536.14594    1144.37        0.1574         0.287      23
   7  -536.19032   1155.132        0.0204         0.226      18
   8  -536.19201   1158.504        0.0179         0.019       5

VASP's OSZICAR for S12, on the final 5×4×1 k-mesh:
       N       E                     dE             d eps       ncg     rms          rms(c)
DAV:   1    -0.537195167740E+03   -0.53720E+03   -0.10619E+01  5880   0.212E+01    0.557E+01
DAV:   2    -0.536551136042E+03    0.64403E+00   -0.46311E+00  6390   0.188E+01    0.215E+01
DAV:   3    -0.536429026070E+03    0.12211E+00   -0.11817E+00  5960   0.107E+01    0.947E+00
DAV:   4    -0.536389019789E+03    0.40006E-01   -0.43610E-01  5770   0.758E+00    0.588E+00
DAV:   5    -0.536350078421E+03    0.38941E-01   -0.19263E-01  6200   0.451E+00    0.391E+00
DAV:   6    -0.536321655584E+03    0.28423E-01   -0.10122E-01  7020   0.147E+00    0.208E+00
DAV:   7    -0.536301836507E+03    0.19819E-01   -0.34660E-02  6650   0.168E+00    0.647E-01
DAV:   8    -0.536298644925E+03    0.31916E-02   -0.26685E-02  7140   0.991E-01    0.346E-01
DAV:   9    -0.536297919969E+03    0.72496E-03   -0.88391E-03  6180   0.478E-01    0.280E-01
DAV:  10    -0.536297865074E+03    0.54895E-04   -0.16088E-03  6490   0.132E-01    0.361E-01
DAV:  11    -0.536297895509E+03   -0.30435E-04   -0.20886E-04  6530   0.415E-02    0.497E-01
DAV:  12    -0.536297240329E+03    0.65518E-03   -0.44354E-04  5590   0.161E-01    0.483E-01
DAV:  13    -0.536296211685E+03    0.10286E-02   -0.16358E-03  5540   0.371E-01    0.298E-01
DAV:  14    -0.536296333943E+03   -0.12226E-03   -0.15487E-03  5980   0.101E-01    0.294E-01
DAV:  15    -0.536296337800E+03   -0.38573E-05   -0.73143E-05  4910   0.253E-02
   1 F= -.53629634E+03 E0= -.53629634E+03  d E =-.246450E-17

S13, as DFT relaxed it:
P1; a 4.773, b 6.852, c 36.228, α 89.8, β 88.6, γ 88.7
Rb 0.646 0.036 0.596
Rb 0.696 0.034 0.325
Rb 0.640 0.035 0.730
Rb 0.668 0.034 0.460
Rb 0.729 0.035 0.189
Rb 0.777 0.032 0.053
Rb 0.143 0.535 0.529
Rb 0.199 0.534 0.258
Rb 0.104 0.536 0.664
Rb 0.173 0.534 0.393
Rb 0.038 0.530 0.800
Rb 0.215 0.536 0.123
Cu 0.615 0.784 0.935
Cu 0.647 0.567 0.991
Cu 0.177 0.066 0.863
Cu 0.161 0.567 0.961
Cu 0.242 0.615 0.893
Cu 0.627 0.418 0.928
Cu 0.115 0.918 0.930
Cu 0.150 0.276 0.917
Se 0.857 0.821 0.879
Se 0.340 0.851 0.987
Se 0.480 0.335 0.869
Se 0.914 0.278 0.973
Br 0.212 0.034 0.257
Br 0.181 0.034 0.393
Br 0.147 0.032 0.796
Br 0.141 0.036 0.663
Br 0.156 0.035 0.528
Br 0.251 0.036 0.121
Br 0.708 0.535 0.191
Br 0.687 0.534 0.325
Br 0.575 0.536 0.732
Br 0.624 0.536 0.597
Br 0.658 0.534 0.461
Br 0.718 0.537 0.058
Rb has 6 or 7 Se/Br at 3.30–3.84 Å; Cu has 2 or 3 Se/Br at 2.30–2.47 Å; Cu–Cu contacts of 2.42–2.51 Å.

The relaxation of S13 on the coarser k-mesh, printed by the script:
step   energy/eV  volume/Å³  force/(eV/Å)  pressure/GPa  cycles
   1  -536.26225   1180.788        0.3547         0.023      32
   2  -536.24531    1204.56        0.3652         -0.34      16
   3  -536.34097    1172.53        0.1457         0.143      20
   4  -536.34756     1189.3        0.3173         0.093      18
   5   -536.3677   1190.347        0.0882        -0.061      38
   6  -536.35931    1185.47        0.1193         0.087      18
   7  -536.37059   1184.097        0.0368         0.068      22

VASP's OSZICAR for S13, on the final 5×4×1 k-mesh:
       N       E                     dE             d eps       ncg     rms          rms(c)
DAV:   1    -0.536465250025E+03   -0.53647E+03   -0.88426E-05  4840   0.766E-02    0.139E-01
DAV:   2    -0.536465248384E+03    0.16416E-05   -0.18829E-05  3728   0.340E-02    0.133E-01
DAV:   3    -0.536465250327E+03   -0.19434E-05   -0.28803E-06  3464   0.512E-02    0.891E-02
DAV:   4    -0.536465252017E+03   -0.16902E-05   -0.22094E-05  3416   0.249E-02    0.144E-02
DAV:   5    -0.536465250503E+03    0.15144E-05   -0.37031E-06  2576   0.230E-02
   1 F= -.53646525E+03 E0= -.53646525E+03  d E =-.818144E-22

S14, as DFT relaxed it:
P1; a 4.803, b 6.812, c 36.087, α 91.2, β 93.3, γ 90.4
Rb 0.376 0.135 0.207
Rb 0.151 0.699 0.818
Rb 0.025 0.670 0.547
Rb 0.967 0.655 0.413
Rb 0.086 0.685 0.682
Rb 0.910 0.639 0.279
Rb 0.656 0.206 0.884
Rb 0.551 0.177 0.614
Rb 0.494 0.162 0.479
Rb 0.229 0.717 0.953
Rb 0.606 0.192 0.749
Rb 0.435 0.147 0.343
Cu 0.051 0.342 0.086
Cu 0.700 0.100 0.112
Cu 0.616 0.206 0.046
Cu 0.091 0.196 0.016
Cu 0.264 0.577 0.148
Cu 0.043 0.965 0.069
Cu 0.559 0.470 0.097
Cu 0.542 0.831 0.066
Se 0.323 0.486 0.040
Se 0.324 0.887 0.121
Se 0.773 0.924 0.013
Se 0.860 0.379 0.146
Br 0.176 0.220 0.949
Br 0.496 0.662 0.480
Br 0.438 0.647 0.346
Br 0.556 0.678 0.615
Br 0.383 0.636 0.215
Br 0.132 0.199 0.816
Br 0.688 0.707 0.886
Br 0.023 0.170 0.546
Br 0.964 0.155 0.411
Br 0.079 0.185 0.681
Br 0.905 0.139 0.275
Br 0.618 0.692 0.750
Rb has 6 or 7 Se/Br at 3.33–3.69 Å; Cu has 2 or 3 Se/Br at 2.31–2.70 Å; Cu–Cu contacts of 2.49 Å.

The relaxation of S14 on the coarser k-mesh, printed by the script:
step   energy/eV  volume/Å³  force/(eV/Å)  pressure/GPa  cycles
   1  -536.12917   1175.613        0.3831         0.052      35
   2  -536.12212   1199.278        0.3635        -0.354      16
   3  -536.22908   1178.493        0.0892         0.076      18
   4  -536.22968   1181.988        0.0775          -0.1      18
   5  -536.23507   1178.578         0.027         0.264      18
   6  -536.22776   1190.224        0.0654        -0.054      20
   7  -536.23581   1185.695        0.0223         0.218      18
   8   -536.1698   1217.866         0.042        -0.517      15
   9    -536.231   1193.564        0.0224        -0.143      22
  10  -536.23439   1189.688        0.0087        -0.167      23
  11  -536.18812    1154.35        0.0601         0.475      22
  12  -536.23546   1178.351        0.0114          0.09      18

VASP's OSZICAR for S14, on the final 5×4×1 k-mesh:
       N       E                     dE             d eps       ncg     rms          rms(c)
DAV:   1    -0.536361640364E+03   -0.53636E+03   -0.12088E-04  5720   0.237E-02    0.308E-01
DAV:   2    -0.536361638900E+03    0.14647E-05   -0.37017E-06  3032   0.184E-02    0.294E-01
DAV:   3    -0.536361642456E+03   -0.35565E-05   -0.78356E-05  5072   0.994E-02    0.850E-02
DAV:   4    -0.536361632333E+03    0.10123E-04   -0.31432E-05  3848   0.866E-02    0.224E-02
DAV:   5    -0.536361632299E+03    0.33528E-07   -0.75929E-06  2592   0.988E-03
   1 F= -.53636163E+03 E0= -.53636163E+03  d E =-.936750E-13

S16, as DFT relaxed it:
P21; a 6.857, b 4.955, c 34.899, α 90.0, β 90.7, γ 90.0
Rb 2a 0.255 0.948 0.603
Rb 2a 0.242 0.948 0.329
Rb 2a 0.765 0.448 0.807
Rb 2a 0.248 0.947 0.466
Rb 2a 0.736 0.463 0.124
Rb 2a 0.261 0.953 0.740
Cu 2a 0.792 0.012 0.944
Cu 2a 0.311 0.929 0.016
Cu 2a 0.693 0.924 0.012
Cu 2a 0.001 0.189 0.004
Se 2a 0.485 0.783 0.958
Se 2a 0.986 0.891 0.056
Br 2a 0.239 0.449 0.261
Br 2a 0.245 0.448 0.397
Br 2a 0.771 0.946 0.873
Br 2a 0.748 0.948 0.466
Br 2a 0.742 0.950 0.329
Br 2a 0.265 0.458 0.809
Rb has 6 Se/Br at 3.33–3.61 Å; Cu has 2 or 3 Se/Br at 2.34–2.67 Å; Cu–Cu contacts of 2.47–2.50 Å.

The relaxation of S16 on the coarser k-mesh, printed by the script:
step   energy/eV  volume/Å³  force/(eV/Å)  pressure/GPa  cycles
   1  -536.21487   1168.208        0.2716         0.026      17
   2  -536.23914   1191.724        0.2785         -0.31      14
   3  -536.32199   1189.355        0.1931        -0.155      21
   4  -536.33297   1181.631        0.1201         0.039      19
   5  -536.34326   1185.585        0.0322        -0.026      23

VASP's OSZICAR for S16, on the final 5×4×1 k-mesh:
       N       E                     dE             d eps       ncg     rms          rms(c)
DAV:   1    -0.538519025398E+03   -0.53852E+03   -0.14433E+01  4850   0.197E+01    0.721E+01
DAV:   2    -0.536899334406E+03    0.16197E+01   -0.32854E+01  5040   0.167E+01    0.198E+01
DAV:   3    -0.536533614147E+03    0.36572E+00   -0.47780E+00  4520   0.204E+01    0.143E+01
DAV:   4    -0.536547793302E+03   -0.14179E-01   -0.13567E+00  5264   0.999E+00    0.111E+01
DAV:   5    -0.536509874000E+03    0.37919E-01   -0.34101E-01  4872   0.447E+00    0.858E+00
DAV:   6    -0.536501918516E+03    0.79555E-02   -0.15420E-01  6208   0.164E+00    0.874E+00
DAV:   7    -0.536505096633E+03   -0.31781E-02   -0.12305E-02  5384   0.375E-01    0.931E+00
DAV:   8    -0.536425736525E+03    0.79360E-01   -0.14348E-01  5200   0.192E+00    0.296E+00
DAV:   9    -0.536421075537E+03    0.46610E-02   -0.63851E-02  5288   0.154E+00    0.266E+00
DAV:  10    -0.536419439066E+03    0.16365E-02   -0.15308E-02  5208   0.458E-01    0.766E-01
DAV:  11    -0.536416771638E+03    0.26674E-02   -0.48721E-03  5096   0.506E-01    0.128E+00
DAV:  12    -0.536415563831E+03    0.12078E-02   -0.17663E-03  5336   0.267E-01    0.129E+00
DAV:  13    -0.536413798973E+03    0.17649E-02   -0.14926E-03  5864   0.309E-01    0.333E-01
DAV:  14    -0.536412483242E+03    0.13157E-02   -0.20607E-03  4976   0.476E-01    0.321E-01
DAV:  15    -0.536412767943E+03   -0.28470E-03   -0.42882E-03  4840   0.161E-01    0.291E-01
DAV:  16    -0.536412793581E+03   -0.25638E-04   -0.44625E-04  4936   0.104E-01    0.215E-01
DAV:  17    -0.536412825429E+03   -0.31848E-04   -0.32810E-04  3624   0.419E-02    0.229E-01
DAV:  18    -0.536412820884E+03    0.45451E-05   -0.13767E-05  3056   0.170E-02
   1 F= -.53641282E+03 E0= -.53641282E+03  d E =-.335624E-11

S133, as DFT relaxed it:
P1; a 5.736, b 5.779, c 30.342, α 90.0, β 89.0, γ 90.0
Rb 0.070 0.406 0.451
Rb 0.044 0.407 0.721
Rb 0.081 0.407 0.316
Rb 0.057 0.406 0.586
Rb 0.091 0.414 0.182
Rb 0.031 0.417 0.856
Rb 0.570 0.906 0.451
Rb 0.544 0.907 0.721
Rb 0.581 0.907 0.316
Rb 0.557 0.906 0.586
Rb 0.591 0.901 0.182
Rb 0.530 0.899 0.856
Cu 0.738 0.037 0.063
Cu 0.119 0.895 0.026
Cu 0.896 0.619 0.078
Cu 0.620 0.423 0.026
Cu 0.394 0.696 0.078
Cu 0.828 0.127 0.981
Cu 0.240 0.279 0.063
Cu 0.327 0.191 0.981
Se 0.086 0.943 0.110
Se 0.033 0.469 0.004
Se 0.587 0.374 0.111
Se 0.533 0.848 0.004
Br 0.038 0.909 0.787
Br 0.051 0.907 0.652
Br 0.086 0.909 0.247
Br 0.076 0.907 0.382
Br 0.064 0.906 0.517
Br 0.024 0.933 0.918
Br 0.538 0.407 0.787
Br 0.551 0.407 0.652
Br 0.587 0.406 0.247
Br 0.576 0.407 0.382
Br 0.564 0.406 0.517
Br 0.524 0.384 0.918
Rb has 8 Se/Br at 3.37–3.74 Å; Cu has 3 Se/Br at 2.39–2.60 Å; Cu–Cu contacts of 2.49 Å.

The relaxation of S133 on the coarser k-mesh, printed by the script:
step   energy/eV  volume/Å³  force/(eV/Å)  pressure/GPa  cycles
   1  -535.90601     992.18        0.2563         0.144      27
   2  -535.91147   1012.156        0.2641        -0.364      16
   3  -535.98719   1005.837        0.1217        -0.092      19
   4  -535.99366   1000.864        0.0547         0.086      22
   5  -535.99907   1002.896        0.0691         0.098      29
   6  -535.91117   1013.641        0.3889        -0.154      19
   7  -535.99169   1008.423        0.0927        -0.119       5
   8  -535.99601   1005.727        0.0475        -0.053      25
   9   -535.9963   1002.732        0.0445        -0.012      21
  10  -535.99751    1002.66        0.0259         0.261      20
  11  -535.99717   1005.646        0.0287         -0.05      26

VASP's OSZICAR for S133, on the final 4×4×1 k-mesh:
       N       E                     dE             d eps       ncg     rms          rms(c)
DAV:   1    -0.536435661969E+03   -0.53644E+03   -0.84409E+00  5608   0.178E+01    0.538E+01
DAV:   2    -0.536136911304E+03    0.29875E+00   -0.48920E+00  5456   0.170E+01    0.901E+00
DAV:   3    -0.536072099472E+03    0.64812E-01   -0.12216E+00  5592   0.803E+00    0.918E+00
DAV:   4    -0.536051676517E+03    0.20423E-01   -0.22391E-01  5672   0.405E+00    0.798E+00
DAV:   5    -0.536038702436E+03    0.12974E-01   -0.86760E-02  7040   0.145E+00    0.715E+00
DAV:   6    -0.536035330124E+03    0.33723E-02   -0.13701E-02  5568   0.409E-01    0.662E+00
DAV:   7    -0.535995339774E+03    0.39990E-01   -0.40861E-02  6096   0.192E+00    0.298E+00
DAV:   8    -0.535991249046E+03    0.40907E-02   -0.40338E-02  6408   0.117E+00    0.394E+00
DAV:   9    -0.535992348309E+03   -0.10993E-02   -0.18204E-02  4984   0.402E-01    0.282E+00
DAV:  10    -0.535992047843E+03    0.30047E-03   -0.24685E-03  7440   0.177E-01    0.876E-01
DAV:  11    -0.535991631688E+03    0.41616E-03   -0.28058E-04  5904   0.158E-01    0.345E-01
DAV:  12    -0.535990926734E+03    0.70495E-03   -0.76551E-04  5760   0.307E-01    0.493E-01
DAV:  13    -0.535990851826E+03    0.74909E-04   -0.11313E-03  5528   0.148E-01    0.552E-01
DAV:  14    -0.535990858451E+03   -0.66251E-05   -0.30612E-04  5672   0.624E-02    0.515E-01
DAV:  15    -0.535990861173E+03   -0.27222E-05   -0.36270E-05  3832   0.300E-02
   1 F= -.53599086E+03 E0= -.53599086E+03  d E =-.854914E-25

S129, as DFT relaxed it:
P1; a 5.759, b 5.811, c 30.485, α 90.2, β 90.5, γ 90.2
Rb 0.395 0.062 0.549
Rb 0.380 0.053 0.280
Rb 0.401 0.065 0.684
Rb 0.388 0.058 0.415
Rb 0.404 0.062 0.817
Rb 0.375 0.046 0.146
Rb 0.895 0.562 0.549
Rb 0.880 0.554 0.280
Rb 0.901 0.565 0.684
Rb 0.888 0.558 0.415
Rb 0.911 0.568 0.819
Rb 0.869 0.548 0.146
Cu 0.207 0.855 0.922
Cu 0.910 0.084 0.969
Cu 0.748 0.742 0.928
Cu 0.710 0.841 0.027
Cu 0.523 0.204 0.929
Cu 0.110 0.731 0.997
Cu 0.112 0.423 0.934
Cu 0.155 0.322 0.022
Se 0.895 0.079 0.888
Se 0.384 0.024 0.993
Se 0.420 0.552 0.888
Se 0.799 0.482 0.992
Br 0.877 0.051 0.215
Br 0.884 0.056 0.348
Br 0.904 0.066 0.752
Br 0.898 0.063 0.617
Br 0.891 0.060 0.483
Br 0.876 0.048 0.087
Br 0.376 0.551 0.213
Br 0.384 0.556 0.348
Br 0.405 0.565 0.751
Br 0.398 0.563 0.617
Br 0.391 0.560 0.483
Br 0.357 0.541 0.081
Rb has 8 Se/Br at 3.37–3.67 Å; Cu has 2 or 3 Se/Br at 2.30–2.85 Å; Cu–Cu contacts of 2.45–2.51 Å.

The relaxation of S129 on the coarser k-mesh, printed by the script:
step   energy/eV  volume/Å³  force/(eV/Å)  pressure/GPa  cycles
   1  -535.78974    997.857        0.2492         0.081      38
   2  -535.81541   1017.946        0.2493        -0.383      16
   3  -535.88715   1017.291        0.1603        -0.251       5
   4  -535.90276   1012.917        0.1373        -0.104      29
   5  -535.88458   1008.994        0.1611         0.253      19
   6  -535.90232   1012.111        0.0868          0.09      21
   7  -535.89556   1013.474        0.0988        -0.079      19
   8  -535.90899    1012.78        0.0416         0.023      22
   9  -535.91043   1014.616        0.0434         0.144      21
  10  -535.90746   1020.062        0.0356         0.087      26
  11  -535.88202   1033.084        0.0438        -0.265      21
  12  -535.90381   1023.584        0.0303        -0.185      20
  13  -535.90663   1021.607        0.0156        -0.151      23
  14  -535.90758   1020.034        0.0369        -0.058      22

VASP's OSZICAR for S129, on the final 4×4×1 k-mesh:
       N       E                     dE             d eps       ncg     rms          rms(c)
DAV:   1    -0.537509943837E+03   -0.53751E+03   -0.14909E+01  4928   0.126E+01    0.207E+01
DAV:   2    -0.536642173402E+03    0.86777E+00   -0.97270E+00  6264   0.203E+01    0.311E+01
DAV:   3    -0.536569303927E+03    0.72869E-01   -0.21127E+00  4768   0.577E+00    0.248E+01
DAV:   4    -0.536081588760E+03    0.48772E+00   -0.16751E+00  6000   0.979E+00    0.762E+00
DAV:   5    -0.535982839659E+03    0.98749E-01   -0.84189E-01  5408   0.928E+00    0.651E+00
DAV:   6    -0.535987376183E+03   -0.45365E-02   -0.25310E-01  6600   0.261E+00    0.356E+00
DAV:   7    -0.535979939416E+03    0.74368E-02   -0.47782E-02  6512   0.129E+00    0.183E+00
DAV:   8    -0.535939547878E+03    0.40392E-01   -0.33803E-02  5712   0.134E+00    0.464E+00
DAV:   9    -0.535920625310E+03    0.18923E-01   -0.61786E-02  6232   0.218E+00    0.433E+00
DAV:  10    -0.535920383886E+03    0.24142E-03   -0.41424E-02  5680   0.960E-01    0.100E+00
DAV:  11    -0.535920575191E+03   -0.19130E-03   -0.85535E-03  7320   0.458E-01    0.657E-01
DAV:  12    -0.535919719787E+03    0.85540E-03   -0.98190E-04  5608   0.212E-01    0.930E-01
DAV:  13    -0.535918821505E+03    0.89828E-03   -0.13699E-03  6016   0.253E-01    0.721E-01
DAV:  14    -0.535918594399E+03    0.22711E-03   -0.11955E-03  6216   0.183E-01    0.361E-01
DAV:  15    -0.535918458658E+03    0.13574E-03   -0.70450E-04  5712   0.215E-01    0.160E-01
DAV:  16    -0.535918469108E+03   -0.10450E-04   -0.55570E-04  6240   0.140E-01    0.258E-01
DAV:  17    -0.535918451360E+03    0.17748E-04   -0.15070E-04  5320   0.107E-01    0.202E-01
DAV:  18    -0.535918458963E+03   -0.76028E-05   -0.25178E-05  3328   0.251E-02
   1 F= -.53591846E+03 E0= -.53591846E+03  d E =-.156619E-14

Cu2Se, as DFT relaxed it:
P21/c; a 6.773, b 4.276, c 6.759, α 90.0, β 93.1, γ 90.0
Cu 4e 0.803 0.921 0.008
Cu 4e 0.938 0.084 0.672
Se 4e 0.711 0.437 0.843
Cu has 3 Se at 2.42–2.63 Å.

The relaxation of Cu2Se on the coarser k-mesh, printed by the script:
step   energy/eV  volume/Å³  force/(eV/Å)  pressure/GPa  cycles
   1  -142.40576    192.956        0.2397        -0.725      10
   2  -142.40835    196.828        0.2462        -1.317      16
   3  -142.49406    196.721         0.077        -0.216      13
   4    -142.499    195.219        0.0161         0.268      13
   5  -142.49912    195.878        0.0032         -0.07      17
   6  -142.49936    195.483        0.0048         0.064      17

VASP's OSZICAR for Cu2Se, on the final 6×4×4 k-mesh:
       N       E                     dE             d eps       ncg     rms          rms(c)
DAV:   1    -0.143500554754E+03   -0.14350E+03   -0.63859E+00  7988   0.386E+01    0.114E+01
DAV:   2    -0.142748153583E+03    0.75240E+00   -0.70533E+00  7156   0.589E+01    0.660E+00
DAV:   3    -0.142529769225E+03    0.21838E+00   -0.15304E+00  6788   0.332E+01    0.222E+00
DAV:   4    -0.142522190931E+03    0.75783E-02   -0.28146E-01  8008   0.906E+00    0.117E+00
DAV:   5    -0.142530310596E+03   -0.81197E-02   -0.93118E-02  8496   0.228E+00    0.661E-01
DAV:   6    -0.142529388546E+03    0.92205E-03   -0.69928E-03  8032   0.925E-01    0.486E-01
DAV:   7    -0.142529627672E+03   -0.23913E-03   -0.32791E-03  7408   0.281E-01    0.321E-01
DAV:   8    -0.142529600579E+03    0.27093E-04   -0.23222E-04  7896   0.174E-01    0.224E-01
DAV:   9    -0.142529566503E+03    0.34076E-04   -0.44154E-05  8368   0.458E-02    0.128E-01
DAV:  10    -0.142529560577E+03    0.59260E-05   -0.16159E-05  6456   0.492E-02    0.715E-02
DAV:  11    -0.142529552472E+03    0.81055E-05   -0.18344E-05  5624   0.499E-02    0.215E-02
DAV:  12    -0.142529552697E+03   -0.22562E-06   -0.41076E-06  3864   0.125E-02
   1 F= -.14252955E+03 E0= -.14252943E+03  d E =-.250115E-03

Cu13Se8, as DFT relaxed it:
F-43m; a 11.293, b 11.293, c 11.293, α 90.0, β 90.0, γ 90.0
Cu 24g 0.750 0.000 0.750
Cu 24f 0.500 0.257 0.500
Cu 4d 0.750 0.250 0.250
Se 16e 0.622 0.378 0.122
Se 16e 0.873 0.127 0.627
Cu has 4 Se at 2.41–2.51 Å.

The relaxation of Cu13Se8 on the coarser k-mesh, printed by the script:
step   energy/eV  volume/Å³  force/(eV/Å)  pressure/GPa  cycles
   1  -252.36953    365.322        0.0264        -1.437      11
   2  -252.37598    358.064        0.0697         0.017      15
   3  -252.36654    357.888        0.1397          0.57      14
   4  -252.39752    360.055        0.0129        -0.064      14
   5  -252.33935    360.055         0.009        -0.089      10
   6  -252.33835    359.507         0.014         0.192      21
   7   -252.3391    359.864        0.0013         0.377      15
   8  -252.33891    360.095         0.012        -0.012      17

VASP's OSZICAR for Cu13Se8, on the final 5×5×5 k-mesh:
       N       E                     dE             d eps       ncg     rms          rms(c)
DAV:   1    -0.253748618692E+03   -0.25375E+03   -0.11731E+01  3672   0.321E+01    0.136E+01
DAV:   2    -0.252678549044E+03    0.10701E+01   -0.12206E+01  2848   0.496E+01    0.845E+00
DAV:   3    -0.252449996506E+03    0.22855E+00   -0.35079E+00  2824   0.300E+01    0.372E+00
DAV:   4    -0.252362358218E+03    0.87638E-01   -0.53373E-01  2976   0.105E+01    0.147E+00
DAV:   5    -0.252370037483E+03   -0.76793E-02   -0.17262E-01  3856   0.278E+00    0.115E+00
DAV:   6    -0.252371634449E+03   -0.15970E-02   -0.29976E-02  3072   0.211E+00    0.745E-01
DAV:   7    -0.252366938645E+03    0.46958E-02   -0.11980E-02  3448   0.210E+00    0.590E-01
DAV:   8    -0.252367854981E+03   -0.91634E-03   -0.18760E-02  4480   0.121E+00    0.510E-01
DAV:   9    -0.252367476264E+03    0.37872E-03   -0.47021E-03  3496   0.108E+00    0.333E-01
DAV:  10    -0.252367366189E+03    0.11008E-03   -0.90290E-04  3472   0.384E-01    0.156E-01
DAV:  11    -0.252367384122E+03   -0.17933E-04   -0.25379E-04  4040   0.131E-01    0.122E-01
DAV:  12    -0.252367389101E+03   -0.49793E-05   -0.54370E-05  2352   0.463E-02
   1 F= -.25236739E+03 E0= -.25233891E+03  d E =-.569620E-01

CuSe, as DFT relaxed it:
Cmcm; a 3.873, b 7.039, c 17.023, α 90.0, β 90.0, γ 90.0
Cu 8f 0.500 0.152 0.112
Cu 4c 0.500 0.071 0.750
Se 4c 0.000 0.248 0.750
Se 8f 0.000 0.017 0.570
Cu has 3 or 4 Se at 2.28–2.46 Å; Se–Se contacts of 2.40 Å.

The relaxation of CuSe on the coarser k-mesh, printed by the script:
step   energy/eV  volume/Å³  force/(eV/Å)  pressure/GPa  cycles
   1  -150.25888    237.427         0.056        -1.631      11
   2  -150.28705    232.704        0.0644        -0.218      15
   3   -150.3063    231.929        0.0434        -0.036      15
   4   -150.3066    232.031        0.0111         0.043      14

VASP's OSZICAR for CuSe, on the final 10×9×2 k-mesh:
       N       E                     dE             d eps       ncg     rms          rms(c)
DAV:   1    -0.150959805331E+03   -0.15096E+03   -0.59331E+00 18388   0.223E+01    0.907E+00
DAV:   2    -0.150677546086E+03    0.28226E+00   -0.74233E+00 14688   0.415E+01    0.670E+00
DAV:   3    -0.150340753848E+03    0.33679E+00   -0.16429E+00 14592   0.212E+01    0.175E+00
DAV:   4    -0.150345785384E+03   -0.50315E-02   -0.19281E-01 17256   0.630E+00    0.501E-01
DAV:   5    -0.150348534396E+03   -0.27490E-02   -0.29531E-02 23216   0.147E+00    0.507E-01
DAV:   6    -0.150348682726E+03   -0.14833E-03   -0.72774E-03 15392   0.179E+00    0.116E-01
DAV:   7    -0.150348679529E+03    0.31967E-05   -0.10680E-03 15708   0.633E-01    0.683E-02
DAV:   8    -0.150348706542E+03   -0.27013E-04   -0.30440E-04 16108   0.128E-01    0.608E-02
DAV:   9    -0.150348701200E+03    0.53413E-05   -0.31989E-05 16532   0.727E-02    0.222E-02
DAV:  10    -0.150348700861E+03    0.33920E-06   -0.11575E-05 10652   0.635E-02
   1 F= -.15034870E+03 E0= -.15034209E+03  d E =-.132232E-01

Rb2CuBr3, as DFT relaxed it:
Pnma; a 12.995, b 4.357, c 13.511, α 90.0, β 90.0, γ 90.0
Rb 4c 0.985 0.750 0.175
Rb 4c 0.825 0.750 0.525
Cu 4c 0.756 0.250 0.310
Br 4c 0.225 0.750 0.280
Br 4c 0.437 0.250 0.137
Br 4c 0.364 0.750 0.551
Rb has 7 Br at 3.38–3.48 Å; Cu has 4 Br at 2.44–2.53 Å.

The relaxation of Rb2CuBr3 on the coarser k-mesh, printed by the script:
step   energy/eV  volume/Å³  force/(eV/Å)  pressure/GPa  cycles
   1  -360.50893    789.697        0.0274        -0.537      10
   2  -360.54598    774.005        0.0296        -0.182      14
   3  -360.55579    764.925        0.0082         0.022      16

VASP's OSZICAR for Rb2CuBr3, on the final 5×2×2 k-mesh:
       N       E                     dE             d eps       ncg     rms          rms(c)
DAV:   1    -0.360722067150E+03   -0.36072E+03   -0.46318E+00  3516   0.793E+00    0.275E+01
DAV:   2    -0.360638803485E+03    0.83264E-01   -0.14534E+00  4952   0.101E+01    0.256E+00
DAV:   3    -0.360638523747E+03    0.27974E-03   -0.37073E-01  5440   0.450E+00    0.989E+00
DAV:   4    -0.360635467472E+03    0.30563E-02   -0.37050E-02  5096   0.150E+00    0.811E+00
DAV:   5    -0.360645148306E+03   -0.96808E-02   -0.74454E-02  4864   0.589E-01    0.192E+01
DAV:   6    -0.360638312724E+03    0.68356E-02   -0.26107E-02  5432   0.827E-01    0.815E+00
DAV:   7    -0.360637360882E+03    0.95184E-03   -0.91103E-03  5660   0.274E-01    0.370E-01
DAV:   8    -0.360637344941E+03    0.15941E-04   -0.48120E-04  4360   0.784E-02    0.559E-01
DAV:   9    -0.360637332904E+03    0.12037E-04   -0.91539E-05  4168   0.347E-02    0.894E-02
DAV:  10    -0.360637333913E+03   -0.10097E-05   -0.58622E-06  2152   0.167E-02
   1 F= -.36063733E+03 E0= -.36063733E+03  d E =-.539485E-19

RbCu2Se2, as DFT relaxed it:
I4/mmm; a 3.959, b 3.959, c 14.030, α 90.0, β 90.0, γ 90.0
Rb 2b 0.500 0.500 0.000
Cu 4d 0.000 0.500 0.750
Se 4e 0.000 0.000 0.852
Rb has 8 Se at 3.48 Å; Cu has 4 Se at 2.44 Å.

The relaxation of RbCu2Se2 on the coarser k-mesh, printed by the script:
step  energy/eV  volume/Å³  force/(eV/Å)  pressure/GPa  cycles
   1  -68.53841    111.597        0.0351        -0.763      11
   2  -68.54026    109.378        0.0432        -0.002      14
   3  -68.54242    109.746        0.0055          0.07      13
   4  -68.54328     109.93        0.0009         0.009      14

VASP's OSZICAR for RbCu2Se2, on the final 9×9×5 k-mesh:
       N       E                     dE             d eps       ncg     rms          rms(c)
DAV:   1    -0.688446489630E+02   -0.68845E+02   -0.24456E+00 11866   0.202E+01    0.831E+00
DAV:   2    -0.687050042563E+02    0.13964E+00   -0.31706E+00 10612   0.345E+01    0.448E+00
DAV:   3    -0.685389751484E+02    0.16603E+00   -0.74329E-01 10851   0.156E+01    0.178E+00
DAV:   4    -0.685397271352E+02   -0.75199E-03   -0.41423E-02 13887   0.244E+00    0.367E+00
DAV:   5    -0.685400793570E+02   -0.35222E-03   -0.26664E-03 11966   0.264E-01    0.528E+00
DAV:   6    -0.685403776432E+02   -0.29829E-03   -0.91409E-04 13475   0.354E-01    0.223E+00
DAV:   7    -0.685403952411E+02   -0.17598E-04   -0.28108E-03 12965   0.423E-01    0.359E+00
DAV:   8    -0.685402650153E+02    0.13023E-03   -0.63035E-04 13221   0.118E-01    0.105E+00
DAV:   9    -0.685402623421E+02    0.26732E-05   -0.53841E-05 14196   0.421E-02    0.318E-01
DAV:  10    -0.685402625430E+02   -0.20087E-06   -0.32176E-06  9629   0.115E-02
   1 F= -.68540263E+02 E0= -.68533286E+02  d E =-.139538E-01

Rb2Cu5Se4, as DFT relaxed it:
Cmcm; a 3.940, b 18.722, c 12.833, α 90.0, β 90.0, γ 90.0
Rb 4c 0.000 0.142 0.750
Rb 4a 0.000 0.000 0.000
Cu 8f 0.500 0.286 0.542
Cu 4c 0.000 0.082 0.250
Cu 8f 0.500 0.147 0.156
Se 8f 0.000 0.346 0.473
Se 4c 0.000 0.210 0.250
Se 4c 0.500 0.015 0.250
Rb has 8 Se at 3.41–3.78 Å; Cu has 3 or 4 Se at 2.34–2.75 Å; Cu–Cu contacts of 2.41 Å.

The relaxation of Rb2Cu5Se4 on the coarser k-mesh, printed by the script:
step   energy/eV  volume/Å³  force/(eV/Å)  pressure/GPa  cycles
   1  -294.72558    483.492        0.1085        -1.021      23
   2   -294.7576    473.882        0.1127        -0.185      17
   3  -294.77887    472.216        0.0417         0.098      19
   4  -294.78176    473.331        0.0114        -0.022      19

VASP's OSZICAR for Rb2Cu5Se4, on the final 9×4×3 k-mesh:
       N       E                     dE             d eps       ncg     rms          rms(c)
DAV:   1    -0.295104302819E+03   -0.29510E+03   -0.49900E+00 11816   0.110E+01    0.121E+01
DAV:   2    -0.294838470912E+03    0.26583E+00   -0.25037E+00 11552   0.213E+01    0.517E+00
DAV:   3    -0.294827816143E+03    0.10655E-01   -0.14728E+00 11936   0.234E+01    0.567E+00
DAV:   4    -0.294734926394E+03    0.92890E-01   -0.38046E-01 12520   0.126E+01    0.490E+00
DAV:   5    -0.294749531869E+03   -0.14605E-01   -0.15240E-01 15288   0.207E+00    0.889E+00
DAV:   6    -0.294753932243E+03   -0.44004E-02   -0.34219E-02 16632   0.184E+00    0.108E+01
DAV:   7    -0.294760242573E+03   -0.63103E-02   -0.40620E-02 12856   0.318E+00    0.124E+01
DAV:   8    -0.294771452441E+03   -0.11210E-01   -0.33297E-02 13528   0.879E-01    0.164E+01
DAV:   9    -0.294775179994E+03   -0.37276E-02   -0.76977E-03 16736   0.805E-01    0.200E+01
DAV:  10    -0.294777121747E+03   -0.19418E-02   -0.21115E-03 13632   0.214E-01    0.210E+01
DAV:  11    -0.294778292464E+03   -0.11707E-02   -0.21922E-04 14744   0.136E-01    0.213E+01
DAV:  12    -0.294771180376E+03    0.71121E-02   -0.19555E-03 15104   0.333E-01    0.190E+01
DAV:  13    -0.294757294666E+03    0.13886E-01   -0.16315E-02 12400   0.666E-01    0.128E+01
DAV:  14    -0.294752840446E+03    0.44542E-02   -0.12668E-02 15560   0.473E-01    0.692E+00
DAV:  15    -0.294751601226E+03    0.12392E-02   -0.21304E-03 14424   0.252E-01    0.478E+00
DAV:  16    -0.294750559335E+03    0.10419E-02   -0.23369E-03 13528   0.282E-01    0.220E+00
DAV:  17    -0.294750375076E+03    0.18426E-03   -0.24326E-03 15336   0.240E-01    0.409E-01
DAV:  18    -0.294750429403E+03   -0.54327E-04   -0.38564E-04 14024   0.765E-02    0.438E-01
DAV:  19    -0.294750416508E+03    0.12894E-04   -0.80761E-05 13640   0.535E-02    0.204E-01
DAV:  20    -0.294750414680E+03    0.18288E-05   -0.16150E-05  7488   0.250E-02
   1 F= -.29475041E+03 E0= -.29472594E+03  d E =-.489510E-01

RbCu4Se3, as DFT relaxed it:
P4/mmm; a 3.987, b 3.987, c 9.893, α 90.0, β 90.0, γ 90.0
Rb 1b 0.000 0.000 0.500
Cu 4i 0.000 0.500 0.843
Se 1a 0.000 0.000 0.000
Se 2h 0.500 0.500 0.706
Rb has 8 Se at 3.48 Å; Cu has 4 Se at 2.41–2.53 Å.

The relaxation of RbCu4Se3 on the coarser k-mesh, printed by the script:
step   energy/eV  volume/Å³  force/(eV/Å)  pressure/GPa  cycles
   1  -104.15437    160.924        0.0211        -1.126      12
   2  -104.16612    157.726        0.0269        -0.258      15
   3   -104.1669    157.266         0.001         0.056      15

VASP's OSZICAR for RbCu4Se3, on the final 8×8×4 k-mesh:
       N       E                     dE             d eps       ncg     rms          rms(c)
DAV:   1    -0.104547487967E+03   -0.10455E+03   -0.25610E+00  6508   0.264E+01    0.559E+00
DAV:   2    -0.104318669822E+03    0.22882E+00   -0.38743E+00  5670   0.291E+01    0.487E+00
DAV:   3    -0.104144884436E+03    0.17379E+00   -0.64851E-01  5800   0.129E+01    0.776E-01
DAV:   4    -0.104151605596E+03   -0.67212E-02   -0.83770E-02  7624   0.201E+00    0.228E+00
DAV:   5    -0.104153036358E+03   -0.14308E-02   -0.42261E-03  6746   0.409E-01    0.255E+00
DAV:   6    -0.104153052643E+03   -0.16284E-04   -0.20095E-03  7768   0.488E-01    0.629E-01
DAV:   7    -0.104152362415E+03    0.69023E-03   -0.17319E-03  7912   0.378E-01    0.489E-01
DAV:   8    -0.104152169366E+03    0.19305E-03   -0.55764E-04  5302   0.133E-01    0.367E-01
DAV:   9    -0.104152143504E+03    0.25862E-04   -0.67353E-05  7552   0.386E-02    0.252E-01
DAV:  10    -0.104152117424E+03    0.26079E-04   -0.38746E-05  6336   0.411E-02    0.177E-01
DAV:  11    -0.104152101214E+03    0.16211E-04   -0.40404E-05  6794   0.296E-02    0.176E-02
DAV:  12    -0.104152102057E+03   -0.84285E-06   -0.47400E-06  4662   0.145E-02
   1 F= -.10415210E+03 E0= -.10414335E+03  d E =-.175006E-01

RbCu5Se3, as DFT relaxed it:
Pmma; a 9.907, b 4.012, c 8.755, α 90.0, β 90.0, γ 90.0
Rb 2e 0.250 0.000 0.037
Cu 4j 0.107 0.500 0.430
Cu 4i 0.080 0.000 0.630
Cu 2f 0.250 0.500 0.682
Se 2e 0.250 0.000 0.428
Se 4j 0.033 0.500 0.792
Rb has 9 Se at 3.43–3.76 Å; Cu has 2 or 3 Se at 2.35–2.50 Å; Cu–Cu contacts of 2.45 Å.

The relaxation of RbCu5Se3 on the coarser k-mesh, printed by the script:
step   energy/eV  volume/Å³  force/(eV/Å)  pressure/GPa  cycles
   1  -228.99973    356.628         0.081        -0.723      15
   2  -229.01812     349.54         0.086         0.046      15
   3  -229.05057    347.154        0.0315         0.193      16
   4  -229.05394    348.714         0.018         0.084      15
   5  -229.05119    350.999        0.0108        -0.452      19
   6  -229.05348    349.498        0.0033         -0.15      17
   7  -229.18065    349.498        0.0149        -0.483      19
   8  -229.15697    342.543        0.1411         0.413      27
   9  -229.17857    345.468        0.0488         0.264      17
  10  -229.18195    347.244        0.0114         0.059      20
  11  -229.18225    347.941        0.0038        -0.082      21

VASP's OSZICAR for RbCu5Se3, on the final 6×3×3 k-mesh:
       N       E                     dE             d eps       ncg     rms          rms(c)
DAV:   1    -0.230057455273E+03   -0.23006E+03   -0.79656E+00  4416   0.266E+01    0.106E+01
DAV:   2    -0.229364534773E+03    0.69292E+00   -0.70811E+00  3936   0.424E+01    0.585E+00
DAV:   3    -0.229168343292E+03    0.19619E+00   -0.14874E+00  4056   0.232E+01    0.223E+00
DAV:   4    -0.229170534311E+03   -0.21910E-02   -0.29992E-01  4864   0.669E+00    0.355E+00
DAV:   5    -0.229182891062E+03   -0.12357E-01   -0.11575E-01  5784   0.194E+00    0.651E+00
DAV:   6    -0.229183899242E+03   -0.10082E-02   -0.12194E-02  6192   0.976E-01    0.732E+00
DAV:   7    -0.229187175698E+03   -0.32765E-02   -0.19624E-02  4760   0.223E+00    0.762E+00
DAV:   8    -0.229186754260E+03    0.42144E-03   -0.58107E-03  4408   0.995E-01    0.772E+00
DAV:   9    -0.229186193407E+03    0.56085E-03   -0.14510E-03  5736   0.327E-01    0.787E+00
DAV:  10    -0.229186123940E+03    0.69468E-04   -0.30593E-04  5368   0.774E-02    0.792E+00
DAV:  11    -0.229185964091E+03    0.15985E-03   -0.10234E-04  6456   0.144E-01    0.781E+00
DAV:  12    -0.229185702925E+03    0.26117E-03   -0.85691E-05  4656   0.123E-01    0.773E+00
DAV:  13    -0.229185587891E+03    0.11503E-03   -0.29806E-05  3608   0.443E-02    0.765E+00
DAV:  14    -0.229185336322E+03    0.25157E-03   -0.46237E-05  4944   0.882E-02    0.735E+00
DAV:  15    -0.229184404738E+03    0.93158E-03   -0.39324E-04  4664   0.147E-01    0.637E+00
DAV:  16    -0.229183516678E+03    0.88806E-03   -0.62302E-04  5520   0.147E-01    0.485E+00
DAV:  17    -0.229182518816E+03    0.99786E-03   -0.17370E-03  4792   0.330E-01    0.236E+00
DAV:  18    -0.229182298177E+03    0.22064E-03   -0.10468E-03  6088   0.126E-01    0.881E-01
DAV:  19    -0.229182268286E+03    0.29890E-04   -0.16708E-04  5232   0.877E-02    0.236E-01
DAV:  20    -0.229182255816E+03    0.12470E-04   -0.35946E-05  4456   0.439E-02    0.965E-02
DAV:  21    -0.229182250240E+03    0.55760E-05   -0.29325E-05  4016   0.320E-02    0.228E-02
DAV:  22    -0.229182250393E+03   -0.15305E-06   -0.57813E-06  2056   0.197E-02
   1 F= -.22918225E+03 E0= -.22918225E+03  d E =-.379889E-10

RbCu3Se2, as DFT relaxed it:
C2/m; a 15.159, b 3.990, c 8.545, α 90.0, β 111.2, γ 90.0
Rb 4i 0.638 0.500 0.545
Cu 4i 0.584 0.000 0.119
Cu 4i 0.689 0.000 0.949
Cu 4i 0.940 0.000 0.086
Se 4i 0.695 0.500 0.179
Se 4i 0.975 0.500 0.260
Rb has 7 Se at 3.41–3.53 Å; Cu has 3 or 4 Se at 2.37–2.79 Å.

The relaxation of RbCu3Se2 on the coarser k-mesh, printed by the script:
step   energy/eV  volume/Å³  force/(eV/Å)  pressure/GPa  cycles
   1  -157.75573    246.425        0.0645        -0.929      17
   2  -157.77122    241.527        0.0672        -0.057      16
   3  -157.77744     241.24        0.0198         0.151      16
   4  -157.77747    242.056        0.0055        -0.172      18
   5  -157.77773    241.604        0.0045        -0.056      19
   6   -157.8009    241.604         0.006        -0.173      19
   7  -157.78715    236.798         0.095         0.653      19
   8  -157.80106    240.951        0.0025         0.001      14

VASP's OSZICAR for RbCu3Se2, on the final 6×4×3 k-mesh:
       N       E                     dE             d eps       ncg     rms          rms(c)
DAV:   1    -0.158080488122E+03   -0.15808E+03   -0.23742E+00  7984   0.300E+01    0.491E+00
DAV:   2    -0.157922315915E+03    0.15817E+00   -0.29812E+00  6527   0.373E+01    0.446E+00
DAV:   3    -0.157786642829E+03    0.13567E+00   -0.54585E-01  6102   0.179E+01    0.152E+00
DAV:   4    -0.157797750410E+03   -0.11108E-01   -0.20832E-01  7753   0.375E+00    0.356E+00
DAV:   5    -0.157799987653E+03   -0.22372E-02   -0.23556E-02  8395   0.789E-01    0.513E+00
DAV:   6    -0.157801896090E+03   -0.19084E-02   -0.40979E-03  6863   0.588E-01    0.413E+00
DAV:   7    -0.157802563468E+03   -0.66738E-03   -0.51028E-03  6822   0.118E+00    0.158E+00
DAV:   8    -0.157801473916E+03    0.10896E-02   -0.25967E-03  6082   0.106E+00    0.130E+00
DAV:   9    -0.157801413156E+03    0.60760E-04   -0.72460E-04  7310   0.191E-01    0.137E+00
DAV:  10    -0.157801390447E+03    0.22709E-04   -0.88456E-05  8681   0.624E-02    0.140E+00
DAV:  11    -0.157801245237E+03    0.14521E-03   -0.99560E-05  7133   0.813E-02    0.937E-01
DAV:  12    -0.157801067673E+03    0.17756E-03   -0.28733E-04  8283   0.151E-01    0.634E-01
DAV:  13    -0.157801068583E+03   -0.91051E-06   -0.17758E-04  5981   0.150E-01    0.553E-01
DAV:  14    -0.157801065937E+03    0.26464E-05   -0.46552E-05  8063   0.830E-02    0.310E-01
DAV:  15    -0.157801064135E+03    0.18025E-05   -0.52896E-05  6912   0.464E-02    0.286E-02
DAV:  16    -0.157801059665E+03    0.44697E-05   -0.22679E-05  4735   0.547E-02    0.115E-02
DAV:  17    -0.157801059682E+03   -0.16880E-07   -0.25899E-06  3108   0.177E-02
   1 F= -.15780106E+03 E0= -.15780106E+03  d E =-.182311E-12

Rb3Cu8Se6, as DFT relaxed it:
C2/m; a 18.355, b 3.960, c 10.170, α 90.0, β 106.7, γ 90.0
Rb 4i 0.810 0.500 0.695
Rb 2b 0.000 0.500 0.000
Cu 4i 0.577 0.500 0.532
Cu 4i 0.803 0.500 0.089
Cu 4i 0.982 0.500 0.364
Cu 4i 0.605 0.500 0.783
Se 4i 0.661 0.500 0.022
Se 4i 0.964 0.000 0.710
Se 4i 0.846 0.500 0.351
Rb has 7 or 8 Se at 3.40–3.75 Å; Cu has 3 or 4 Se at 2.35–2.70 Å; Cu–Cu contacts of 2.46 Å.

The relaxation of Rb3Cu8Se6 on the coarser k-mesh, printed by the script:
step   energy/eV  volume/Å³  force/(eV/Å)  pressure/GPa  cycles
   1  -226.37258    360.634        0.0854        -0.995      29
   2  -226.39582    353.466        0.0842        -0.424      17
   3  -226.40793    350.411        0.0242         0.197      16
   4   -226.4105    352.936        0.0085        -0.004      18
   5  -226.41007    354.048        0.0042         -0.11      18

VASP's OSZICAR for Rb3Cu8Se6, on the final 9×4×4 k-mesh:
       N       E                     dE             d eps       ncg     rms          rms(c)
DAV:   1    -0.227887959666E+03   -0.22789E+03   -0.96094E+00 24856   0.506E+01    0.138E+01
DAV:   2    -0.227996956988E+03   -0.10900E+00   -0.15659E+01 17780   0.741E+01    0.132E+01
DAV:   3    -0.226292068384E+03    0.17049E+01   -0.35167E+00 17164   0.409E+01    0.266E+00
DAV:   4    -0.226400694565E+03   -0.10863E+00   -0.19280E+00 25360   0.128E+01    0.529E+00
DAV:   5    -0.226396803778E+03    0.38908E-02   -0.30775E-01 17920   0.792E+00    0.548E+00
DAV:   6    -0.226402275573E+03   -0.54718E-02   -0.56181E-02 23056   0.138E+00    0.801E+00
DAV:   7    -0.226403956736E+03   -0.16812E-02   -0.27315E-02 22088   0.173E+00    0.666E+00
DAV:   8    -0.226400688904E+03    0.32678E-02   -0.13552E-02 22080   0.171E+00    0.497E+00
DAV:   9    -0.226400528452E+03    0.16045E-03   -0.48724E-03 20848   0.109E+00    0.352E+00
DAV:  10    -0.226400517800E+03    0.10652E-04   -0.16189E-03 22304   0.457E-01    0.320E+00
DAV:  11    -0.226400382216E+03    0.13558E-03   -0.73310E-04 20448   0.273E-01    0.237E+00
DAV:  12    -0.226399972556E+03    0.40966E-03   -0.53871E-04 24640   0.246E-01    0.175E+00
DAV:  13    -0.226399744145E+03    0.22841E-03   -0.50231E-04 26112   0.221E-01    0.116E+00
DAV:  14    -0.226399681096E+03    0.63049E-04   -0.31693E-04 19488   0.141E-01    0.742E-01
DAV:  15    -0.226399641813E+03    0.39283E-04   -0.10761E-04 20752   0.164E-01    0.397E-01
DAV:  16    -0.226399615019E+03    0.26794E-04   -0.18628E-04 25720   0.138E-01    0.151E-01
DAV:  17    -0.226399619734E+03   -0.47142E-05   -0.54997E-05 16752   0.508E-02    0.335E-02
DAV:  18    -0.226399620283E+03   -0.54925E-06   -0.59356E-06  9272   0.332E-02
   1 F= -.22639962E+03 E0= -.22638445E+03  d E =-.303441E-01

RbCu6Se4, as DFT relaxed it:
I4/mmm; a 4.004, b 4.004, c 25.658, α 90.0, β 90.0, γ 90.0
Rb 2a 0.000 0.000 0.000
Cu 4d 0.000 0.500 0.750
Cu 8g 0.000 0.500 0.869
Se 4e 0.500 0.500 0.920
Se 4e 0.500 0.500 0.693
Rb has 8 Se at 3.49 Å; Cu has 4 Se at 2.40–2.56 Å.

The relaxation of RbCu6Se4 on the coarser k-mesh, printed by the script:
step   energy/eV  volume/Å³  force/(eV/Å)  pressure/GPa  cycles
   1  -139.55452    210.051        0.0282         -1.27      17
   2  -139.57048    205.878        0.0415        -0.259      15
   3  -139.57301    205.397        0.0087         0.086      16
   4  -139.57313    205.667        0.0009        -0.069      18

VASP's OSZICAR for RbCu6Se4, on the final 8×8×3 k-mesh:
       N       E                     dE             d eps       ncg     rms          rms(c)
DAV:   1    -0.142877819928E+03   -0.14288E+03   -0.77351E+00 11224   0.493E+01    0.136E+01
DAV:   2    -0.140758224365E+03    0.21196E+01   -0.14921E+01 10616   0.649E+01    0.142E+01
DAV:   3    -0.139539603082E+03    0.12186E+01   -0.52711E+00 10712   0.416E+01    0.518E+00
DAV:   4    -0.139556451758E+03   -0.16849E-01   -0.16117E+00 11304   0.126E+01    0.487E+00
DAV:   5    -0.139577397966E+03   -0.20946E-01   -0.20805E-01 11008   0.433E+00    0.563E+00
DAV:   6    -0.139644236561E+03   -0.66839E-01   -0.37252E-01 12184   0.108E+01    0.103E+01
DAV:   7    -0.139599409839E+03    0.44827E-01   -0.31827E-01 12288   0.708E+00    0.900E+00
DAV:   8    -0.139568952379E+03    0.30457E-01   -0.72353E-02 13736   0.647E+00    0.389E+00
DAV:   9    -0.139566471936E+03    0.24804E-02   -0.28382E-02 10972   0.129E+00    0.449E-01
DAV:  10    -0.139566705908E+03   -0.23397E-03   -0.27618E-03 12892   0.670E-01    0.142E+00
DAV:  11    -0.139566244675E+03    0.46123E-03   -0.12164E-03 11576   0.298E-01    0.108E+00
DAV:  12    -0.139566194972E+03    0.49702E-04   -0.73572E-04 13702   0.204E-01    0.282E-01
DAV:  13    -0.139566198283E+03   -0.33102E-05   -0.10140E-04 10928   0.140E-01    0.268E-01
DAV:  14    -0.139566198366E+03   -0.83943E-07   -0.48764E-05 10872   0.559E-02    0.190E-01
DAV:  15    -0.139566195682E+03    0.26847E-05   -0.47263E-06  7080   0.369E-02
   1 F= -.13956620E+03 E0= -.13955247E+03  d E =-.274583E-01
